# Phonons of As in DFT: KAsPo3

Calculated with VASP (r²SCAN+rVV10) and phonopy.

## The displacements

| Run | Atom | Displacement (Å) | Energy above the undisplaced cell (meV) | Restoring force over displacement (eV/Å²) | Electronic steps |
| --- | --- | --- | --- | --- | --- |
| 1 | As 1 | −0.0150 0.0111 −0.0070 | 1.27 | 7.518 | 14 |
| 2 | As 1 | −0.0001 −0.0000 0.0200 | 2.50 | 7.540 | 16 |
| 3 | As 1 | 0.0150 −0.0111 0.0070 | 1.81 | 7.688 | 17 |
| 4 | As 1 | 0.0001 0.0000 −0.0200 | 0.53 | 7.469 | 14 |

## The run that the report quotes

```
DAV:  10    -0.600904564224E+03   -0.16496E-04   -0.24975E-04  7224   0.224E-01    0.716E-03
DAV:  11    -0.600904603824E+03   -0.39600E-04   -0.29673E-04  8120   0.150E-01    0.508E-03
DAV:  12    -0.600904631781E+03   -0.27958E-04   -0.29628E-04  6880   0.110E-01    0.608E-03
DAV:  13    -0.600904631402E+03    0.37922E-06   -0.20983E-05  6168   0.565E-02    0.415E-03
DAV:  14    -0.600904628604E+03    0.27977E-05   -0.81728E-06  6680   0.117E-01    0.290E-03
DAV:  15    -0.600904626858E+03    0.17464E-05   -0.36003E-06  4912   0.684E-02    0.196E-03
DAV:  16    -0.600904627629E+03   -0.77106E-06   -0.70271E-06  6928   0.282E-02
   1 F= -.60090463E+03 E0= -.60088884E+03  d E =-.315702E-01
```

```
  FREE ENERGIE OF THE ION-ELECTRON SYSTEM (eV)
  ---------------------------------------------------
  free  energy   TOTEN  =      -600.90462763 eV

  energy  without entropy=     -600.87305747  energy(sigma->0) =     -600.88884255
 POSITION                                       TOTAL-FORCE (eV/Angst)
 -----------------------------------------------------------------------------------
     -8.75148      1.87629      6.49204         0.006733      0.000000     -0.197293
     -5.48306      0.00000      6.47314         0.000725     -0.004785     -0.053436
     -9.82221      3.75259      2.91683         0.007040     -0.001007     -0.048365
     -6.55389      1.87629      2.91793         0.007940      0.000000     -0.048739
     -5.48306      3.75259      6.47314         0.000725      0.004785     -0.053436
     -9.82221     -3.75258      2.91683         0.006228      0.000000     -0.047340
    -14.16135      0.00000     -0.63949         0.004777     -0.005137     -0.047244
    -10.89304     -1.87629     -0.63838         0.006725     -0.001302     -0.043198
     -9.82221      0.00000      2.91683         0.007040      0.001007     -0.048365
     -6.55389     -1.87629      2.91793         0.004777      0.005137     -0.047244
    -10.89304      1.87629     -0.63838         0.006576      0.000000     -0.044807
     -7.62472      0.00000     -0.63728         0.003324     -0.000798     -0.045415
     -3.28558      0.00000      2.91903         0.006725      0.001302     -0.043198
     -7.62472      3.75259     -0.63728         0.003324      0.000798     -0.045415
     -4.35641      1.87629     -0.63618         0.003847      0.000000     -0.044300
     -7.62472     -3.75258     -0.63728         0.003738      0.000000     -0.044500
    -11.96387      0.00000     -4.19359         0.000506      0.006868     -0.052515
     -8.75138     -1.87629      6.47204         0.010353      0.000954     -0.054473
     -1.14392      0.00000     10.02946         0.010353     -0.000954     -0.054473
     -5.48306     -3.75258      6.47314         0.010239      0.000000     -0.045028
     -4.35641     -1.87629     -0.63618         0.000506     -0.006868     -0.052515
    -14.12683     -0.00000     -6.47976        -0.002723     -0.000391      0.047704
    -10.91434     -1.87629      4.18587        -0.003120     -0.001564      0.046245
     -7.64602     -3.75259      4.18698        -0.005966     -0.000000      0.046187
    -11.98517     -0.00000      0.63066        -0.006316     -0.001491      0.045117
    -10.91434      1.87629      4.18587        -0.004534     -0.000000      0.047147
     -7.64602     -0.00000      4.18698        -0.003311     -0.001062      0.045907
     -4.37771     -1.87629      4.18808        -0.006316      0.001491      0.045117
     -8.71685      1.87629      0.63177        -0.007987     -0.000000      0.048429
     -7.64602      3.75258      4.18698        -0.003311      0.001062      0.045907
     -4.37771      1.87629      4.18808        -0.007465     -0.000000      0.044418
     -1.10939     -0.00000      4.18918        -0.008525     -0.000082      0.048650
     -5.44854      3.75258      0.63287        -0.005110     -0.001953      0.049416
     -8.71685     -1.87629      0.63177        -0.008525      0.000082      0.048650
     -5.44854     -3.75259      0.63287        -0.005602     -0.000000      0.046272
     -9.78768     -0.00000     -2.92345        -0.025934     -0.037090      0.104422
     -5.44854     -0.00000      0.63287        -0.005110      0.001953      0.049416
     -9.78768      3.75258     -2.92345        -0.025934      0.037090      0.104422
     -6.51937      1.87629     -2.92234         0.037082     -0.000000      0.103839
     -6.51937     -1.87629     -2.92234        -0.002723      0.000391      0.047704
     -3.30688     -0.00000      7.74329        -0.003120      0.001564      0.046245
     -9.78768     -3.75259     -2.92345        -0.007650     -0.000000      0.050085
 -----------------------------------------------------------------------------------
    total drift:                                0.000879      0.050375     -0.000677
```

## Frequencies at the wave vectors that the supercell holds, in THz

(−0.143, −0.143, 0.286): 1.42 2.08 2.36 6.47 6.60 7.66

(−0.286, −0.286, −0.429): 1.82 2.00 3.12 5.81 6.18 7.05

(0.238, −0.095, 0.190): 2.09 2.67 3.46 6.06 6.33 7.21

(−0.048, −0.381, −0.238): 2.27 2.69 4.09 5.99 6.36 7.23

(−0.190, 0.476, 0.048): 2.58 3.13 3.43 5.57 6.08 6.49

(−0.429, −0.429, −0.143): 2.68 2.80 4.03 6.06 6.28 7.28

(0.333, −0.333, −0.333): 3.08 3.30 3.91 5.58 6.17 6.44
